# The linear electro-optic effect: RbMg2Tl4HgI10, polymorph F1

The nominal charges in RbMg2Tl4HgI10 are Rb +1, Mg +2, Tl +1, Hg +1 and I -1.

## Ordering F1-1 (P2)

It stands for 72% of the polymorph at 300 K. Its modes are its own, so what follows isn't averaged with other orderings.

The modes are from r²SCAN+rVV10, and the response to a field from r²SCAN, in our DFT code.

A field changes the inverse of ε∞ by r times the field, which is the linear electro-optic effect. In a field too fast for the crystal to change its shape, r has two parts. The electrons' is −4d/n⁴ along a principal axis, from the second-harmonic tensor d that was calculated with the piezoelectricity. In pm/V, with the light's pairs xx, yy, zz, yz, xz and xy as rows and the field along x, y and z as columns, it is:

```
 0.000   0.116   0.000
 0.000  -0.425   0.000
 0.000   0.118   0.000
 0.052   0.000   0.118
 0.000   0.053   0.000
 0.119   0.000   0.051
```

The ions' part comes from modes that both carry a dipole p and have a Raman tensor R. A field E moves the mode by p·E/ω², which changes ε∞ by 4πR/V times that. The dipoles and tensors are those calculated for the infrared and Raman spectra. Each mode gives the following to r₆₁, the largest entry of the whole, and to its own largest entry, in pm/V:

| cm⁻¹ | Symmetry | Size of p (e/√amu) | Size of R (Å²/√amu) | To r₆₁ | Its largest |
| --- | --- | --- | --- | --- | --- |
| 16.4 | B | 0.1330 | 0.249 | -0.1697 | 0.6702 |
| 18.6 | B | 0.0622 | 0.404 | 0.1282 | 0.4294 |
| 20.9 | B | 0.0664 | 0.310 | 0.0034 | 0.2627 |
| 21.8 | B | 0.1351 | 0.981 | 1.3371 | 1.3371 |
| 21.8 | A | 0.0081 | 0.237 | 0.0000 | 0.0353 |
| 23.6 | B | 0.1247 | 0.320 | 0.1908 | 0.3509 |
| 25.6 | B | 0.0634 | 0.314 | -0.0112 | 0.2201 |
| 26.3 | A | 0.0417 | 0.323 | 0.0000 | 0.1390 |
| 26.4 | B | 0.0255 | 0.184 | 0.0018 | 0.0492 |
| 27.1 | B | 0.1430 | 0.494 | -0.0223 | 0.7219 |
| 27.1 | A | 0.1219 | 0.762 | 0.0000 | 0.9948 |
| 27.5 | A | 0.0308 | 0.541 | 0.0000 | 0.1517 |
| 28.6 | A | 0.0683 | 0.583 | 0.0000 | 0.4440 |
| 28.8 | B | 0.0476 | 0.180 | 0.0001 | 0.0654 |
| 29.3 | B | 0.1134 | 0.382 | -0.1759 | 0.2706 |
| 30.5 | B | 0.1525 | 0.283 | 0.0512 | 0.2604 |
| 30.9 | B | 0.0981 | 0.068 | -0.0375 | 0.0375 |
| 31.2 | A | 0.0167 | 0.293 | 0.0000 | 0.0489 |
| 32.1 | B | 0.1133 | 0.159 | -0.0447 | 0.1219 |
| 32.9 | A | 0.2103 | 0.228 | 0.0000 | 0.3071 |
| 33.0 | B | 0.1933 | 0.661 | -0.2020 | 0.6223 |
| 34.4 | A | 0.3825 | 0.401 | 0.0000 | 0.8848 |
| 34.6 | B | 0.1498 | 0.305 | -0.0926 | 0.1939 |
| 35.3 | A | 0.0106 | 0.313 | 0.0000 | 0.0222 |
| 35.5 | B | 0.1695 | 1.141 | 0.1252 | 1.1205 |
| 36.6 | A | 0.1586 | 1.364 | 0.0000 | 1.3402 |
| 36.8 | B | 0.2539 | 0.317 | 0.0461 | 0.3783 |
| 37.3 | B | 0.0737 | 0.854 | -0.1023 | 0.2603 |
| 38.0 | B | 0.1376 | 0.571 | 0.1750 | 0.3417 |
| 39.1 | A | 0.0879 | 0.701 | 0.0000 | 0.2686 |
| 39.7 | A | 0.0593 | 0.995 | 0.0000 | 0.2920 |
| 40.2 | B | 0.2750 | 0.287 | 0.2085 | 0.2325 |
| 40.6 | A | 0.0042 | 0.887 | 0.0000 | 0.0196 |
| 40.8 | B | 0.1562 | 0.176 | 0.1019 | 0.1019 |
| 42.1 | B | 0.0454 | 0.951 | -0.0584 | 0.1639 |
| 43.1 | A | 0.0694 | 0.898 | 0.0000 | 0.2136 |
| 43.5 | B | 0.1913 | 0.030 | -0.0099 | 0.0197 |
| 43.9 | A | 0.1076 | 0.794 | 0.0000 | 0.3521 |
| 45.0 | B | 0.0783 | 0.636 | 0.0719 | 0.1150 |
| 45.2 | A | 0.0452 | 0.970 | 0.0000 | 0.1891 |
| 45.4 | A | 0.0229 | 0.856 | 0.0000 | 0.0787 |
| 46.4 | B | 0.2264 | 0.502 | 0.0114 | 0.3060 |
| 46.4 | A | 0.1892 | 1.546 | 0.0000 | 1.0581 |
| 47.1 | B | 0.0866 | 0.692 | 0.1741 | 0.1741 |
| 47.3 | A | 0.0243 | 0.253 | 0.0000 | 0.0200 |
| 49.5 | B | 0.0760 | 0.948 | 0.0420 | 0.1566 |
| 49.7 | A | 0.1432 | 0.588 | 0.0000 | 0.2883 |
| 49.9 | B | 0.0365 | 0.351 | -0.0016 | 0.0361 |
| 50.2 | B | 0.1177 | 1.501 | 0.0702 | 0.4080 |
| 51.7 | A | 0.0052 | 0.677 | 0.0000 | 0.0118 |
| 51.8 | B | 0.3224 | 0.661 | -0.1606 | 0.4116 |
| 52.8 | A | 0.1102 | 0.936 | 0.0000 | 0.2892 |
| 53.1 | B | 0.2513 | 0.368 | -0.1248 | 0.1419 |
| 53.5 | A | 0.0503 | 1.081 | 0.0000 | 0.1398 |
| 54.1 | B | 0.0295 | 0.137 | -0.0098 | 0.0098 |
| 54.7 | A | 0.0814 | 0.880 | 0.0000 | 0.1641 |
| 55.8 | A | 0.0689 | 0.536 | 0.0000 | 0.0965 |
| 56.8 | B | 0.2140 | 0.629 | -0.1559 | 0.2614 |
| 58.2 | B | 0.1569 | 0.330 | -0.0115 | 0.1005 |
| 60.3 | A | 0.0279 | 0.679 | 0.0000 | 0.0281 |
| 61.1 | A | 0.2988 | 0.304 | 0.0000 | 0.2459 |
| 61.5 | B | 0.2763 | 0.538 | 0.1801 | 0.2299 |
| 62.3 | A | 0.0693 | 0.846 | 0.0000 | 0.1347 |
| 62.4 | B | 0.0638 | 0.521 | 0.0580 | 0.0580 |
| 63.3 | A | 0.0623 | 0.720 | 0.0000 | 0.0874 |
| 63.7 | B | 0.0596 | 0.556 | -0.0235 | 0.0394 |
| 65.5 | B | 0.0263 | 0.316 | 0.0082 | 0.0091 |
| 66.3 | A | 0.1379 | 1.220 | 0.0000 | 0.2875 |
| 66.6 | B | 0.0781 | 0.474 | -0.0166 | 0.0426 |
| 67.8 | A | 0.0034 | 1.409 | 0.0000 | 0.0084 |
| 68.4 | B | 0.0230 | 1.161 | 0.0401 | 0.0401 |
| 69.0 | B | 0.0575 | 1.470 | 0.0126 | 0.1202 |
| 69.6 | B | 0.0873 | 1.192 | -0.0278 | 0.1227 |
| 70.2 | A | 0.0133 | 1.052 | 0.0000 | 0.0223 |
| 70.3 | B | 0.1610 | 0.379 | -0.0282 | 0.0703 |
| 70.6 | A | 0.0158 | 0.991 | 0.0000 | 0.0237 |
| 72.1 | A | 0.0556 | 1.007 | 0.0000 | 0.0729 |
| 72.8 | B | 0.0252 | 0.584 | -0.0028 | 0.0172 |
| 73.4 | A | 0.0699 | 0.671 | 0.0000 | 0.0539 |
| 74.3 | A | 0.0049 | 0.795 | 0.0000 | 0.0052 |
| 75.0 | B | 0.0205 | 0.479 | -0.0034 | 0.0090 |
| 75.6 | A | 0.0574 | 0.590 | 0.0000 | 0.0478 |
| 77.3 | A | 0.0196 | 0.780 | 0.0000 | 0.0195 |
| 78.8 | A | 0.0813 | 0.342 | 0.0000 | 0.0259 |
| 81.1 | B | 0.0136 | 0.617 | 0.0040 | 0.0068 |
| 84.4 | A | 0.2315 | 0.349 | 0.0000 | 0.1150 |
| 100.4 | A | 0.0007 | 7.121 | 0.0000 | 0.0034 |
| 115.8 | A | 0.0164 | 3.655 | 0.0000 | 0.0309 |
| 115.9 | B | 0.0545 | 0.091 | -0.0015 | 0.0015 |
| 119.0 | B | 0.0084 | 0.537 | -0.0005 | 0.0017 |
| 119.5 | A | 0.0003 | 2.285 | 0.0000 | 0.0003 |
| 139.4 | B | 0.3425 | 0.274 | 0.0267 | 0.0267 |
| 192.5 | A | 0.0085 | 1.828 | 0.0000 | 0.0029 |
| 228.9 | B | 0.2227 | 0.876 | 0.0093 | 0.0182 |
| 230.6 | A | 0.6788 | 0.890 | 0.0000 | 0.0859 |
| 231.3 | B | 0.5998 | 0.342 | 0.0120 | 0.0164 |
| 236.7 | A | 0.0052 | 0.985 | 0.0000 | 0.0007 |
| 247.6 | B | 0.3486 | 0.060 | 0.0014 | 0.0021 |
| 249.8 | A | 0.3395 | 2.087 | 0.0000 | 0.0887 |
| 253.1 | B | 0.6062 | 0.823 | -0.0203 | 0.0491 |
| 257.8 | A | 0.1086 | 1.634 | 0.0000 | 0.0252 |
| 278.1 | A | 0.1047 | 0.714 | 0.0000 | 0.0054 |
| 278.5 | B | 0.6394 | 1.017 | 0.0399 | 0.0399 |
| 284.0 | A | 0.1924 | 0.590 | 0.0000 | 0.0131 |
| 284.2 | B | 0.7742 | 1.295 | -0.0545 | 0.0545 |

Together with the electrons' part, the tensor at zero strain is:

```
 0.000   0.646   0.000
 0.000  -1.114   0.000
 0.000  -0.082   0.000
 1.332   0.000   1.039
 0.000   0.245   0.000
 1.680   0.000   0.995
```

So r₆₁ is 0.119 from the electrons plus 1.561 from the ions, or 1.680 pm/V. The bound on d gives an error of 0.018, an error of 1.49 Å² in each atom's Raman slopes 0.733, the tests of the frequencies 0.003 and the error of ε∞ 0.013, which is 0.734 in quadrature. A slow field also strains the crystal, which adds a part that isn't included. The light's frequency is taken as zero.

The error bars are numerical, and rounded up. They leave out the functional's own error, which is usually the larger, and all effects of temperature.
